# A shear to the peak of the stress for S15: RbVPo3

Its self-consistent runs, the preliminary ones and those for corrections included. Energies and band edges depend on the cutoff and k-points, and different programs and functionals share no zero. More runs aren't shown, and the results use them
| Program | Functional | Cutoff (eV) | Cell | Å³/atom | k-points | Energy (eV) | Pressure (GPa) | Largest force (eV/Å) |
| --- | --- | --- | --- | --- | --- | --- | --- | --- |
| Our DFT code | r2scan+rvv10 (spin) | 500 | Rb2V2Po6 | 33.432 | 9 | −113801.71440 | −0.102 | 0.0339 |
| Our DFT code | r2scan+rvv10 (spin) | 500 | Rb2V2Po6 | 33.422 | 20 | −113801.62744 | 0.008 | 0.0040 |
| Our DFT code | r2scan+rvv10 (spin) | 500 | Rb2V2Po6 | 33.422 | 40 | −113801.61749 | 0.022 | 0.0071 |
| Our DFT code | r2scan+rvv10 (spin) | 500 | Rb2V2Po6 | 33.422 | 67 | −113801.62249 | 0.013 | 0.0001 |
| Our DFT code | r2scan+rvv10 (spin) | 500 | Rb2V2Po6 | 33.757 | 67 | −113801.61542 | −0.303 | 0.0020 |
| Our DFT code | r2scan+rvv10 (spin) | 500 | Rb2V2Po6 | 33.757 | 67 | −113801.61944 | −0.246 | 0.0011 |
| Our DFT code | r2scan+rvv10 (spin) | 500 | Rb2V2Po6 | 33.757 | 67 | −113801.61977 | −0.244 | 0.0015 |
| Our DFT code | r2scan+rvv10 (spin) | 500 | Rb2V2Po6 | 33.459 | 67 | −113801.62269 | −0.001 | 0.0005 |
| Our DFT code | r2scan+rvv10 (spin) | 500 | Rb2V2Po6 | 33.456 | 67 | −113801.62267 | −0.000 | 0.0014 |
| Our DFT code | r2scan+rvv10 (spin) | 500 | Rb2V2Po6 | 33.553 | 67 | −113801.59750 | 0.016 | 0.0004 |
| Our DFT code | r2scan+rvv10 (spin) | 500 | Rb2V2Po6 | 33.529 | 67 | −113801.60203 | −0.016 | 0.0007 |
| Our DFT code | r2scan+rvv10 (spin) | 500 | Rb2V2Po6 | 33.494 | 67 | −113801.60251 | 0.009 | 0.0012 |
| Our DFT code | r2scan+rvv10 (spin) | 500 | Rb2V2Po6 | 33.493 | 67 | −113801.60358 | 0.029 | 0.0015 |
| Our DFT code | r2scan+rvv10 (spin) | 500 | Rb2V2Po6 | 33.454 | 67 | −113801.62187 | 0.243 | 0.0019 |
| Our DFT code | r2scan+rvv10 (spin) | 500 | Rb2V2Po6 | 33.810 | 67 | −113801.62865 | 0.050 | 0.0004 |
| Our DFT code | r2scan+rvv10 (spin) | 500 | Rb2V2Po6 | 33.900 | 67 | −113801.62950 | 0.013 | 0.0009 |
| Our DFT code | r2scan+rvv10 (spin) | 500 | Rb2V2Po6 | 33.932 | 67 | −113801.62947 | 0.003 | 0.0014 |
| Our DFT code | r2scan+rvv10 (spin) | 500 | Rb2V2Po6 | 33.935 | 67 | −113801.62945 | −0.001 | 0.0009 |
| Our DFT code | r2scan+rvv10 (spin) | 500 | Rb2V2Po6 | 33.489 | 67 | −113801.61791 | −0.005 | 0.0018 |
| Our DFT code | r2scan+rvv10 (spin) | 500 | Rb2V2Po6 | 33.465 | 67 | −113801.61852 | −0.001 | 0.0010 |
| Our DFT code | r2scan+rvv10 (spin) | 500 | Rb2V2Po6 | 33.464 | 67 | −113801.61821 | 0.000 | 0.0021 |
| Our DFT code | r2scan+rvv10 (spin) | 500 | Rb2V2Po6 | 33.462 | 67 | −113801.61843 | 0.001 | 0.0010 |
| Our DFT code | r2scan+rvv10 (spin) | 500 | Rb2V2Po6 | 33.469 | 67 | −113801.61158 | 0.007 | 0.0012 |
| Our DFT code | r2scan+rvv10 (spin) | 500 | Rb2V2Po6 | 33.477 | 67 | −113801.61173 | −0.001 | 0.0010 |
| Our DFT code | r2scan+rvv10 (spin) | 500 | Rb2V2Po6 | 33.475 | 67 | −113801.61174 | 0.000 | 0.0006 |
| Our DFT code | r2scan+rvv10 (spin) | 500 | Rb2V2Po6 | 33.487 | 67 | −113801.60217 | 0.006 | 0.0002 |
| Our DFT code | r2scan+rvv10 (spin) | 500 | Rb2V2Po6 | 33.492 | 67 | −113801.60248 | 0.009 | 0.0002 |
| Our DFT code | r2scan+rvv10 (spin) | 500 | Rb2V2Po6 | 33.512 | 67 | −113801.60366 | 0.016 | 0.0013 |
| Our DFT code | r2scan+rvv10 (spin) | 500 | Rb2V2Po6 | 33.526 | 67 | −113801.62264 | 0.201 | 0.0021 |
| Our DFT code | r2scan+rvv10 (spin) | 500 | Rb2V2Po6 | 33.484 | 67 | −113801.60311 | 0.688 | 0.0004 |
| Our DFT code | r2scan+rvv10 (spin) | 500 | Rb2V2Po6 | 33.824 | 67 | −113801.62885 | 0.046 | 0.0002 |
| Our DFT code | r2scan+rvv10 (spin) | 500 | Rb2V2Po6 | 33.906 | 67 | −113801.62933 | 0.011 | 0.0009 |
| Our DFT code | r2scan+rvv10 (spin) | 500 | Rb2V2Po6 | 33.934 | 67 | −113801.62947 | 0.002 | 0.0013 |
